# Thermodynamic integration for S3: Sc5Sb2H21

Its self-consistent runs, the preliminary ones and those for corrections included. Energies and band edges depend on the cutoff and k-points, and different programs and functionals share no zero
| Program | Functional | Cutoff (eV) | Cell | Å³/atom | k-points | Energy (eV) | Pressure (GPa) | Largest force (eV/Å) |
| --- | --- | --- | --- | --- | --- | --- | --- | --- |
| VASP | r2scan+rvv10 | 600 | Sc10Sb4H42 | 11.728 | 18 | −401.12901 | −0.145 | 0.1193 |
| VASP | r2scan+rvv10 | 600 | Sc20Sb8H84 | 11.775 | 6 | −798.74313 | −0.516 | 1.5331 |
| VASP | r2scan+rvv10 | 600 | Sc20Sb8H84 | 15.499 | 6 | −798.52342 | −0.677 | 2.0408 |
| VASP | r2scan+rvv10 | 600 | Sc10Sb4H42 | 12.020 | 7 | −397.42646 | −0.578 | 3.2191 |
| VASP | r2scan+rvv10 | 600 | Sc20Sb8H84 | 12.412 | 4 | −800.49387 | −0.892 | 0.7566 |
| VASP | r2scan+rvv10 | 600 | Sc20Sb8H84 | 12.886 | 6 | −795.07055 | −1.471 | 2.5455 |
| VASP | r2scan+rvv10 | 600 | Sc20Sb8H84 | 12.612 | 6 | −796.50007 | −0.625 | 1.8871 |
| VASP | r2scan+rvv10 | 600 | Sc10Sb4H42 | 15.257 | 7 | −399.28274 | −1.027 | 1.0834 |
| VASP | r2scan+rvv10 | 600 | Sc20Sb8H84 | 13.696 | 4 | −798.81227 | −0.691 | 1.8698 |
| VASP | r2scan+rvv10 | 600 | Sc20Sb8H84 | 12.747 | 6 | −796.84981 | −1.917 | 1.7652 |
| VASP | r2scan+rvv10 | 600 | Sc20Sb8H84 | 13.447 | 6 | −799.63225 | −1.049 | 1.5387 |
| VASP | r2scan+rvv10 | 600 | Sc10Sb4H42 | 12.527 | 7 | −399.97140 | −0.146 | 0.8951 |
| VASP | r2scan+rvv10 | 600 | Sc20Sb8H84 | 12.443 | 4 | −799.47999 | −0.765 | 1.0234 |
| VASP | r2scan+rvv10 | 600 | Sc20Sb8H84 | 12.689 | 6 | −794.40122 | −1.641 | 2.5569 |
